# More states and competing phases in DFT: GdTlSnS4

DFT here is VASP in r²SCAN+rVV10.

S25, as DFT relaxed it:
Pm; a 11.825, b 3.848, c 14.480, α 90.0, β 96.2, γ 90.0
Gd 1b 0.372 0.500 0.598
Gd 1b 0.868 0.500 0.893
Gd 1b 0.259 0.500 0.305
Gd 1b 0.758 0.500 0.624
Tl 1b 0.530 0.500 0.112
Tl 1b 0.927 0.500 0.371
Tl 1b 0.229 0.500 0.871
Tl 1a 0.775 0.000 0.188
Sn 1a 0.530 0.000 0.404
Sn 1a 0.067 0.000 0.616
Sn 1a 0.076 0.000 0.101
Sn 1a 0.548 0.000 0.877
S 1a 0.869 0.000 0.525
S 1b 0.221 0.500 0.108
S 1a 0.332 0.000 0.449
S 1a 0.409 0.000 0.982
S 1a 0.567 0.000 0.582
S 1a 0.783 0.000 0.762
S 1b 0.921 0.500 0.097
S 1b 0.133 0.500 0.511
S 1b 0.000 0.500 0.714
S 1b 0.530 0.500 0.771
S 1a 0.093 0.000 0.277
S 1a 0.724 0.000 0.977
S 1a 0.419 0.000 0.247
S 1a 0.274 0.000 0.696
S 1b 0.657 0.500 0.393
S 1a 0.036 0.000 0.928
Gd has 7 or 8 S at 2.72–3.16 Å; Tl has 3 to 8 S at 2.95–3.44 Å; Sn has 4 to 6 S at 2.36–2.66 Å.

The relaxation of S25 on the coarser k-mesh, printed by the script:
step   energy/eV  volume/Å³  force/(eV/Å)  pressure/GPa  cycles
   1   -626.9061    642.059        0.1726         1.559      42
   2  -626.94522    654.955        0.1395         0.646      29
   3  -626.98263    656.991        0.1168         0.099      36
   4  -626.98742    655.983        0.0468         0.042      28
   5  -626.98775    656.034        0.0493         0.036      30
   6  -626.98838    656.202        0.0341         0.031      26
   7  -627.13558    656.202        0.0931        -0.037      40
   8  -627.09958    643.147        0.0981         0.965      28
   9  -627.14096    655.023        0.0244         0.076      29

VASP's OSZICAR for S25, on the final 6×2×2 k-mesh:
       N       E                     dE             d eps       ncg     rms          rms(c)
DAV:   1     0.423825668877E+04    0.42383E+04   -0.11477E+05 22632   0.663E+03
DAV:   2     0.110514630166E+04   -0.31331E+04   -0.27436E+04 22896   0.171E+03
DAV:   3    -0.206110569066E+03   -0.13113E+04   -0.12040E+04 23307   0.537E+02
DAV:   4    -0.599384145137E+03   -0.39327E+03   -0.37364E+03 24483   0.339E+02
DAV:   5    -0.665663879293E+03   -0.66280E+02   -0.65186E+02 24789   0.172E+02
DAV:   6    -0.678379230281E+03   -0.12715E+02   -0.12545E+02 24960   0.845E+01    0.330E+02
DAV:   7    -0.622617503357E+03    0.55762E+02   -0.82384E+01 22152   0.918E+01    0.134E+02
DAV:   8    -0.625943758560E+03   -0.33263E+01   -0.18900E+01 24906   0.309E+01    0.114E+02
DAV:   9    -0.626404308526E+03   -0.46055E+00   -0.90952E+00 24672   0.253E+01    0.691E+01
DAV:  10    -0.626902594698E+03   -0.49829E+00   -0.39683E+00 24717   0.138E+01    0.409E+01
DAV:  11    -0.627049793568E+03   -0.14720E+00   -0.10401E+00 24960   0.775E+00    0.195E+01
DAV:  12    -0.627069782746E+03   -0.19989E-01   -0.42076E-01 24960   0.452E+00    0.126E+01
DAV:  13    -0.627095687022E+03   -0.25904E-01   -0.27281E-01 24960   0.325E+00    0.359E+00
DAV:  14    -0.627101164009E+03   -0.54770E-02   -0.18901E-01 24933   0.266E+00    0.444E+00
DAV:  15    -0.627112816492E+03   -0.11652E-01   -0.13464E-01 24960   0.204E+00    0.172E+00
DAV:  16    -0.627121204145E+03   -0.83877E-02   -0.84656E-02 24960   0.174E+00    0.476E-01
DAV:  17    -0.627127004309E+03   -0.58002E-02   -0.58119E-02 24960   0.137E+00    0.156E-01
DAV:  18    -0.627131088063E+03   -0.40838E-02   -0.40971E-02 24960   0.118E+00    0.216E-01
DAV:  19    -0.627133957470E+03   -0.28694E-02   -0.28506E-02 24960   0.947E-01    0.111E-01
DAV:  20    -0.627135984300E+03   -0.20268E-02   -0.20307E-02 24960   0.803E-01    0.945E-02
DAV:  21    -0.627137411978E+03   -0.14277E-02   -0.14300E-02 24960   0.659E-01    0.102E-01
DAV:  22    -0.627138424277E+03   -0.10123E-02   -0.10143E-02 24960   0.572E-01    0.116E-01
DAV:  23    -0.627139161191E+03   -0.73691E-03   -0.73180E-03 24960   0.465E-01    0.119E-01
DAV:  24    -0.627139703198E+03   -0.54201E-03   -0.52662E-03 24960   0.424E-01    0.163E-01
DAV:  25    -0.627140072253E+03   -0.36906E-03   -0.37590E-03 24960   0.327E-01    0.134E-01
DAV:  26    -0.627140349283E+03   -0.27703E-03   -0.26982E-03 24942   0.294E-01    0.154E-01
DAV:  27    -0.627140539280E+03   -0.19000E-03   -0.19397E-03 24762   0.233E-01    0.147E-01
DAV:  28    -0.627140673883E+03   -0.13460E-03   -0.14022E-03 23961   0.206E-01    0.150E-01
DAV:  29    -0.627140766481E+03   -0.92599E-04   -0.10000E-03 22494   0.169E-01    0.140E-01
DAV:  30    -0.627140834758E+03   -0.68277E-04   -0.73031E-04 21504   0.148E-01    0.143E-01
DAV:  31    -0.627140879609E+03   -0.44851E-04   -0.51697E-04 19272   0.122E-01    0.132E-01
DAV:  32    -0.627140904941E+03   -0.25332E-04   -0.37454E-04 19191   0.106E-01    0.118E-01
DAV:  33    -0.627140925876E+03   -0.20935E-04   -0.25960E-04 15978   0.882E-02    0.112E-01
DAV:  34    -0.627140940585E+03   -0.14709E-04   -0.18465E-04 14349   0.741E-02    0.108E-01
DAV:  35    -0.627140951033E+03   -0.10448E-04   -0.13075E-04 12963   0.652E-02    0.103E-01
DAV:  36    -0.627140953704E+03   -0.26707E-05   -0.96626E-05 12567   0.578E-02    0.906E-02
DAV:  37    -0.627140950530E+03    0.31737E-05   -0.74930E-05 13719   0.593E-02
   1 F= -.62714095E+03 E0= -.62714095E+03  d E =-.160629E-26  mag=    28.0000

S26, as DFT relaxed it:
Pm; a 11.679, b 3.865, c 14.510, α 90.0, β 94.0, γ 90.0
Gd 1b 0.635 0.500 0.405
Gd 1b 0.123 0.500 0.098
Gd 1b 0.738 0.500 0.698
Gd 1b 0.256 0.500 0.368
Tl 1b 0.468 0.500 0.903
Tl 1b 0.072 0.500 0.625
Tl 1b 0.757 0.500 0.128
Tl 1a 0.234 0.000 0.808
Sn 1a 0.471 0.000 0.601
Sn 1a 0.942 0.000 0.380
Sn 1a 0.920 0.000 0.897
Sn 1a 0.425 0.000 0.137
S 1a 0.140 0.000 0.466
S 1b 0.773 0.500 0.893
S 1a 0.672 0.000 0.553
S 1a 0.576 0.000 0.032
S 1a 0.440 0.000 0.422
S 1a 0.228 0.000 0.227
S 1b 0.075 0.500 0.897
S 1b 0.874 0.500 0.486
S 1b 0.012 0.500 0.281
S 1b 0.473 0.500 0.240
S 1a 0.905 0.000 0.721
S 1a 0.268 0.000 0.015
S 1a 0.577 0.000 0.756
S 1a 0.736 0.000 0.306
S 1b 0.344 0.500 0.613
S 1a 0.956 0.000 0.069
Gd has 7 or 8 S at 2.72–3.25 Å; Tl has 3 to 8 S at 2.92–3.59 Å; Sn has 5 or 6 S at 2.40–2.72 Å.

The relaxation of S26 on the coarser k-mesh, printed by the script:
step   energy/eV  volume/Å³  force/(eV/Å)  pressure/GPa  cycles
   1  -626.92094    639.328        0.1697         1.601      41
   2  -626.97515    652.188        0.1674         0.588      28
   3  -627.01757    653.484        0.0998         0.286      35
   4  -627.02089    654.959        0.1492         0.004      36
   5  -627.02541    655.128        0.0662         0.002      28
   6  -627.02636     655.06        0.0547         0.058      30
   7  -627.02734    654.831        0.0564         0.088      29
   8  -627.02761    655.108        0.0645         0.025      27
   9  -627.02773    655.101        0.0361         0.052      24
  10  -627.15135    655.101        0.1017        -0.018      41
  11  -627.11813    642.077        0.1099         0.993      30
  12  -627.16051    653.171        0.0558           0.1      33
  13  -627.01478    653.171        0.1279         0.111      31
  14  -626.98994    666.311        0.1181        -0.736      22
  15  -627.02662    654.682        0.0313         0.092      25
  16  -627.14647    654.682        0.1073         0.032      40
  17  -627.11081    641.665        0.1154         1.046      31
  18  -627.15958    653.192        0.0497         0.087      34
  19  -627.16078    653.378        0.0591         0.052      28
  20  -627.16089    653.543        0.0485         0.046      26
  21  -627.16106    653.388        0.0245          0.07      22

VASP's OSZICAR for S26, on the final 6×2×2 k-mesh:
       N       E                     dE             d eps       ncg     rms          rms(c)
DAV:   1     0.423533532449E+04    0.42353E+04   -0.11495E+05 22695   0.663E+03
DAV:   2     0.110126706920E+04   -0.31341E+04   -0.27479E+04 23031   0.172E+03
DAV:   3    -0.211346639630E+03   -0.13126E+04   -0.12058E+04 23430   0.537E+02
DAV:   4    -0.600882663264E+03   -0.38954E+03   -0.36962E+03 24525   0.336E+02
DAV:   5    -0.666192323381E+03   -0.65310E+02   -0.64179E+02 24879   0.170E+02
DAV:   6    -0.678327943636E+03   -0.12136E+02   -0.11971E+02 24960   0.835E+01    0.321E+02
DAV:   7    -0.622565209020E+03    0.55763E+02   -0.81405E+01 22098   0.916E+01    0.132E+02
DAV:   8    -0.625912332630E+03   -0.33471E+01   -0.18800E+01 24870   0.305E+01    0.112E+02
DAV:   9    -0.626452967543E+03   -0.54063E+00   -0.89269E+00 24708   0.248E+01    0.700E+01
DAV:  10    -0.626933637194E+03   -0.48067E+00   -0.39513E+00 24663   0.139E+01    0.392E+01
DAV:  11    -0.627066526566E+03   -0.13289E+00   -0.99585E-01 24960   0.754E+00    0.209E+01
DAV:  12    -0.627100081585E+03   -0.33555E-01   -0.40968E-01 24960   0.457E+00    0.892E+00
DAV:  13    -0.627117911800E+03   -0.17830E-01   -0.27395E-01 24960   0.332E+00    0.164E+00
DAV:  14    -0.627122872354E+03   -0.49606E-02   -0.18888E-01 24933   0.274E+00    0.295E+00
DAV:  15    -0.627134813787E+03   -0.11941E-01   -0.12550E-01 24960   0.204E+00    0.489E-01
DAV:  16    -0.627142798557E+03   -0.79848E-02   -0.81335E-02 24942   0.176E+00    0.826E-01
DAV:  17    -0.627148349243E+03   -0.55507E-02   -0.55756E-02 24960   0.135E+00    0.266E-01
DAV:  18    -0.627152171846E+03   -0.38226E-02   -0.38304E-02 24960   0.121E+00    0.193E-01
DAV:  19    -0.627154816911E+03   -0.26451E-02   -0.26461E-02 24960   0.924E-01    0.853E-02
DAV:  20    -0.627156657236E+03   -0.18403E-02   -0.18438E-02 24960   0.816E-01    0.140E-01
DAV:  21    -0.627157941978E+03   -0.12847E-02   -0.12858E-02 24960   0.637E-01    0.132E-01
DAV:  22    -0.627158862615E+03   -0.92064E-03   -0.92545E-03 24960   0.576E-01    0.191E-01
DAV:  23    -0.627159514354E+03   -0.65174E-03   -0.65136E-03 24960   0.459E-01    0.980E-02
DAV:  24    -0.627159967709E+03   -0.45335E-03   -0.45711E-03 24960   0.408E-01    0.104E-01
DAV:  25    -0.627160281767E+03   -0.31406E-03   -0.32059E-03 24924   0.324E-01    0.100E-01
DAV:  26    -0.627160508635E+03   -0.22687E-03   -0.23052E-03 24870   0.285E-01    0.104E-01
DAV:  27    -0.627160672244E+03   -0.16361E-03   -0.16423E-03 24663   0.227E-01    0.112E-01
DAV:  28    -0.627160784846E+03   -0.11260E-03   -0.11811E-03 24393   0.204E-01    0.104E-01
DAV:  29    -0.627160862803E+03   -0.77957E-04   -0.83623E-04 22935   0.165E-01    0.887E-02
DAV:  30    -0.627160918822E+03   -0.56019E-04   -0.59555E-04 22485   0.148E-01    0.103E-01
DAV:  31    -0.627160955720E+03   -0.36898E-04   -0.41269E-04 20217   0.116E-01    0.775E-02
DAV:  32    -0.627160984230E+03   -0.28509E-04   -0.29224E-04 17832   0.100E-01    0.640E-02
DAV:  33    -0.627161004149E+03   -0.19920E-04   -0.20553E-04 15564   0.844E-02    0.448E-02
DAV:  34    -0.627161018518E+03   -0.14369E-04   -0.14733E-04 14367   0.726E-02    0.197E-02
DAV:  35    -0.627161030111E+03   -0.11593E-04   -0.10370E-04 13062   0.632E-02    0.152E-02
DAV:  36    -0.627161037035E+03   -0.69244E-05   -0.72253E-05 12162   0.535E-02
   1 F= -.62716104E+03 E0= -.62716104E+03  d E =-.760689E-20  mag=    28.0000

S70, as DFT relaxed it:
Pm; a 11.791, b 3.839, c 11.919, α 90.0, β 115.9, γ 90.0
Gd 1a 0.669 0.000 0.369
Gd 1a 0.327 0.000 0.662
Gd 1a 0.690 0.000 0.722
Tl 1b 0.278 0.500 0.016
Tl 1a 0.989 0.000 0.292
Tl 1b 0.998 0.500 0.036
Sn 1b 0.338 0.500 0.356
Sn 1b 0.978 0.500 0.664
Sn 1b 0.625 0.500 0.005
S 1b 0.210 0.500 0.475
S 1b 0.211 0.500 0.747
S 1b 0.536 0.500 0.760
S 1b 0.491 0.500 0.264
S 1b 0.750 0.500 0.240
S 1b 0.734 0.500 0.576
S 1a 0.469 0.000 0.505
S 1a 0.942 0.000 0.511
S 1a 0.469 0.000 0.971
S 1a 0.215 0.000 0.207
S 1a 0.967 0.000 0.813
S 1a 0.770 0.000 0.984
Gd has 7 or 8 S at 2.71–3.32 Å; Tl has 6 or 7 S at 2.90–3.44 Å; Sn has 6 S at 2.48–2.66 Å.

The relaxation of S70 on the coarser k-mesh, printed by the script:
step   energy/eV  volume/Å³  force/(eV/Å)  pressure/GPa  cycles
   1  -470.18535    475.693        0.1573         1.524      36
   2  -470.22374    485.269        0.1609         0.319      25
   3  -470.23903    485.547        0.0215         0.049      27

VASP's OSZICAR for S70, on the final 6×2×2 k-mesh:
       N       E                     dE             d eps       ncg     rms          rms(c)
DAV:   1     0.300415497458E+04    0.30042E+04   -0.88180E+04 16570   0.664E+03
DAV:   2     0.532982712352E+03   -0.24712E+04   -0.22487E+04 18422   0.152E+03
DAV:   3    -0.303993935978E+03   -0.83698E+03   -0.76901E+03 18504   0.491E+02
DAV:   4    -0.481290965908E+03   -0.17730E+03   -0.16941E+03 18624   0.246E+02
DAV:   5    -0.505558082304E+03   -0.24267E+02   -0.23743E+02 18680   0.104E+02
DAV:   6    -0.509989825761E+03   -0.44317E+01   -0.43499E+01 18688   0.587E+01    0.178E+02
DAV:   7    -0.467204931819E+03    0.42785E+02   -0.47462E+01 15776   0.823E+01    0.905E+01
DAV:   8    -0.469465598677E+03   -0.22607E+01   -0.11773E+01 18680   0.253E+01    0.940E+01
DAV:   9    -0.468863090423E+03    0.60251E+00   -0.22959E+00 18352   0.160E+01    0.133E+02
DAV:  10    -0.469885719318E+03   -0.10226E+01   -0.62841E+00 16840   0.243E+01    0.581E+01
DAV:  11    -0.470176096348E+03   -0.29038E+00   -0.27483E+00 18592   0.951E+00    0.535E+01
DAV:  12    -0.470258203415E+03   -0.82107E-01   -0.49361E-01 18688   0.568E+00    0.365E+01
DAV:  13    -0.470255814071E+03    0.23893E-02   -0.21646E-01 18688   0.358E+00    0.249E+01
DAV:  14    -0.470254122754E+03    0.16913E-02   -0.15020E-01 18688   0.231E+00    0.154E+01
DAV:  15    -0.470257624617E+03   -0.35019E-02   -0.83845E-02 18552   0.195E+00    0.890E+00
DAV:  16    -0.470261837778E+03   -0.42132E-02   -0.49728E-02 18688   0.142E+00    0.449E+00
DAV:  17    -0.470264971710E+03   -0.31339E-02   -0.31522E-02 18688   0.115E+00    0.130E+00
DAV:  18    -0.470267006686E+03   -0.20350E-02   -0.19982E-02 18688   0.920E-01    0.547E-01
DAV:  19    -0.470268357128E+03   -0.13504E-02   -0.13330E-02 18688   0.751E-01    0.459E-01
DAV:  20    -0.470269233104E+03   -0.87598E-03   -0.87194E-03 18688   0.613E-01    0.344E-01
DAV:  21    -0.470269803613E+03   -0.57051E-03   -0.57485E-03 18688   0.500E-01    0.817E-02
DAV:  22    -0.470270177885E+03   -0.37427E-03   -0.38092E-03 18688   0.412E-01    0.549E-02
DAV:  23    -0.470270425889E+03   -0.24800E-03   -0.25341E-03 18672   0.325E-01    0.560E-02
DAV:  24    -0.470270592746E+03   -0.16686E-03   -0.16977E-03 18328   0.270E-01    0.317E-02
DAV:  25    -0.470270704723E+03   -0.11198E-03   -0.11189E-03 18304   0.223E-01    0.436E-02
DAV:  26    -0.470270778033E+03   -0.73310E-04   -0.74073E-04 17800   0.178E-01    0.637E-02
DAV:  27    -0.470270827187E+03   -0.49154E-04   -0.50091E-04 17080   0.150E-01    0.203E-02
DAV:  28    -0.470270860542E+03   -0.33355E-04   -0.33500E-04 15592   0.123E-01    0.942E-03
DAV:  29    -0.470270882128E+03   -0.21586E-04   -0.21668E-04 14224   0.987E-02    0.687E-03
DAV:  30    -0.470270896283E+03   -0.14155E-04   -0.14208E-04 12160   0.795E-02    0.517E-03
DAV:  31    -0.470270905776E+03   -0.94927E-05   -0.94245E-05 11088   0.647E-02    0.589E-03
DAV:  32    -0.470270911868E+03   -0.60920E-05   -0.60492E-05  9736   0.549E-02
   1 F= -.47027091E+03 E0= -.47027091E+03  d E =-.178545E-14  mag=    21.0000

S45, as DFT relaxed it:
Pm; a 18.002, b 3.873, c 19.288, α 90.0, β 102.1, γ 90.0
Gd 1b 0.005 0.500 0.610
Gd 1b 0.588 0.500 0.495
Gd 1b 0.204 0.500 0.518
Gd 1b 0.797 0.500 0.446
Gd 1b 0.506 0.500 0.112
Gd 1b 0.097 0.500 0.007
Gd 1b 0.706 0.500 0.028
Gd 1b 0.299 0.500 0.938
Tl 1a 0.009 0.000 0.209
Tl 1b 0.837 0.500 0.226
Tl 1b 0.934 0.500 0.809
Tl 1b 0.171 0.500 0.280
Tl 1a 0.549 0.000 0.696
Tl 1b 0.343 0.500 0.719
Tl 1b 0.423 0.500 0.304
Tl 1b 0.693 0.500 0.801
Sn 1a 0.024 0.000 0.429
Sn 1a 0.151 0.000 0.774
Sn 1a 0.392 0.000 0.505
Sn 1a 0.764 0.000 0.637
Sn 1a 0.526 0.000 0.932
Sn 1a 0.649 0.000 0.277
Sn 1a 0.897 0.000 0.011
Sn 1a 0.266 0.000 0.138
S 1a 0.789 0.000 0.338
S 1b 0.317 0.500 0.435
S 1a 0.098 0.000 0.555
S 1a 0.800 0.000 0.765
S 1a 0.918 0.000 0.501
S 1a 0.708 0.000 0.502
S 1a 0.128 0.000 0.121
S 1b 0.170 0.500 0.688
S 1a 0.999 0.000 0.940
S 1b 0.846 0.500 0.607
S 1a 0.300 0.000 0.588
S 1b 0.662 0.500 0.635
S 1a 0.156 0.000 0.408
S 1a 0.010 0.000 0.710
S 1b 0.972 0.500 0.357
S 1b 0.975 0.500 0.086
S 1a 0.292 0.000 0.832
S 1b 0.820 0.500 0.943
S 1a 0.597 0.000 0.060
S 1a 0.288 0.000 0.265
S 1a 0.418 0.000 0.003
S 1b 0.136 0.500 0.860
S 1b 0.472 0.500 0.580
S 1b 0.668 0.500 0.191
S 1b 0.633 0.500 0.361
S 1b 0.343 0.500 0.113
S 1a 0.804 0.000 0.095
S 1a 0.216 0.000 0.996
S 1a 0.660 0.000 0.920
S 1a 0.509 0.000 0.212
S 1b 0.475 0.500 0.860
S 1a 0.493 0.000 0.432
Gd has 7 or 8 S at 2.70–3.30 Å; Tl has 3 to 8 S at 2.92–3.67 Å; Sn has 5 or 6 S at 2.41–2.70 Å.

The relaxation of S45 on the coarser k-mesh, printed by the script:
step    energy/eV  volume/Å³  force/(eV/Å)  pressure/GPa  cycles
   1  -1253.83384   1289.897        0.1601         1.503      46
   2  -1253.91579   1314.809        0.1497          0.55      28
   3  -1253.97881   1314.982        0.0702         0.135      34
   4  -1253.98461   1313.214         0.311         0.084      34
   5  -1253.99294   1315.298        0.1944        -0.023      30
   6  -1254.00666   1315.468        0.1284        -0.013      34
   7  -1254.00826   1315.445        0.1153         0.055      31
   8  -1254.01288   1315.228        0.0414         0.055      27
   9  -1254.01345   1315.016        0.0607         0.046      28
  10  -1254.01458   1314.998        0.0408          0.05      24
  11  -1254.01507   1314.973         0.038         0.047      25

VASP's OSZICAR for S45, on the final 6×2×2 k-mesh:
       N       E                     dE             d eps       ncg     rms          rms(c)
DAV:   1     0.906104374637E+04    0.90610E+04   -0.22097E+05 45645   0.664E+03
DAV:   2     0.278419956216E+04   -0.62768E+04   -0.52808E+04 41190   0.176E+03
DAV:   3     0.741737299872E+01   -0.27768E+04   -0.25090E+04 40890   0.578E+02
DAV:   4    -0.106198730249E+04   -0.10694E+04   -0.99100E+03 48300   0.383E+02
DAV:   5    -0.129293888295E+04   -0.23095E+03   -0.22683E+03 46800   0.269E+02
DAV:   6    -0.134999235848E+04   -0.57053E+02   -0.56486E+02 49920   0.125E+02    0.746E+02
DAV:   7    -0.124294930228E+04    0.10704E+03   -0.21924E+02 45285   0.989E+01    0.265E+02
DAV:   8    -0.125123041649E+04   -0.82811E+01   -0.50384E+01 49695   0.394E+01    0.210E+02
DAV:   9    -0.125063302554E+04    0.59739E+00   -0.29498E+01 49260   0.327E+01    0.156E+02
DAV:  10    -0.125348004214E+04   -0.28470E+01   -0.98251E+00 48705   0.186E+01    0.692E+01
DAV:  11    -0.125388152698E+04   -0.40148E+00   -0.27794E+00 49920   0.817E+00    0.525E+01
DAV:  12    -0.125389867196E+04   -0.17145E-01   -0.12678E+00 49275   0.690E+00    0.362E+01
DAV:  13    -0.125396750532E+04   -0.68833E-01   -0.80084E-01 49920   0.375E+00    0.172E+01
DAV:  14    -0.125401282339E+04   -0.45318E-01   -0.45009E-01 49905   0.324E+00    0.996E+00
DAV:  15    -0.125404020174E+04   -0.27378E-01   -0.29791E-01 49920   0.211E+00    0.626E+00
DAV:  16    -0.125406037140E+04   -0.20170E-01   -0.20058E-01 49920   0.198E+00    0.280E+00
DAV:  17    -0.125407436659E+04   -0.13995E-01   -0.13994E-01 49920   0.150E+00    0.112E+00
DAV:  18    -0.125408424084E+04   -0.98743E-02   -0.98870E-02 49920   0.141E+00    0.306E-01
DAV:  19    -0.125409116251E+04   -0.69217E-02   -0.69515E-02 49920   0.108E+00    0.157E-01
DAV:  20    -0.125409615528E+04   -0.49928E-02   -0.49722E-02 49920   0.975E-01    0.195E-01
DAV:  21    -0.125409970496E+04   -0.35497E-02   -0.35202E-02 49920   0.766E-01    0.108E-01
DAV:  22    -0.125410223732E+04   -0.25324E-02   -0.25229E-02 49920   0.692E-01    0.108E-01
DAV:  23    -0.125410406174E+04   -0.18244E-02   -0.18226E-02 49920   0.543E-01    0.122E-01
DAV:  24    -0.125410537258E+04   -0.13108E-02   -0.13148E-02 49920   0.495E-01    0.134E-01
DAV:  25    -0.125410628875E+04   -0.91617E-03   -0.93033E-03 49920   0.395E-01    0.130E-01
DAV:  26    -0.125410695475E+04   -0.66601E-03   -0.66910E-03 49920   0.351E-01    0.900E-02
DAV:  27    -0.125410743133E+04   -0.47658E-03   -0.48347E-03 49740   0.279E-01    0.714E-02
DAV:  28    -0.125410777440E+04   -0.34307E-03   -0.35113E-03 48555   0.253E-01    0.330E-02
DAV:  29    -0.125410802966E+04   -0.25526E-03   -0.25454E-03 47070   0.203E-01    0.308E-02
DAV:  30    -0.125410821088E+04   -0.18121E-03   -0.18436E-03 45015   0.181E-01    0.217E-02
DAV:  31    -0.125410834409E+04   -0.13321E-03   -0.13471E-03 43035   0.147E-01    0.184E-02
DAV:  32    -0.125410844075E+04   -0.96659E-04   -0.97378E-04 39705   0.131E-01    0.173E-02
DAV:  33    -0.125410851203E+04   -0.71286E-04   -0.70806E-04 36300   0.107E-01    0.231E-02
DAV:  34    -0.125410856242E+04   -0.50390E-04   -0.50732E-04 31515   0.945E-02    0.246E-02
DAV:  35    -0.125410859876E+04   -0.36338E-04   -0.37076E-04 29715   0.757E-02    0.253E-02
DAV:  36    -0.125410862521E+04   -0.26444E-04   -0.26752E-04 27540   0.703E-02    0.266E-02
DAV:  37    -0.125410864389E+04   -0.18684E-04   -0.19387E-04 25260   0.564E-02    0.263E-02
DAV:  38    -0.125410865752E+04   -0.13625E-04   -0.13863E-04 23355   0.536E-02
   1 F= -.12541087E+04 E0= -.12541087E+04  d E =-.247633E-12  mag=    56.0000

S28, as DFT relaxed it:
Pm; a 19.052, b 3.846, c 19.087, α 90.0, β 107.3, γ 90.0
Gd 1b 0.493 0.500 0.906
Gd 1b 0.887 0.500 0.980
Gd 1b 0.544 0.500 0.708
Gd 1b 0.697 0.500 0.046
Gd 1b 0.010 0.500 0.396
Gd 1b 0.410 0.500 0.506
Gd 1b 0.054 0.500 0.181
Gd 1b 0.207 0.500 0.544
Tl 1b 0.288 0.500 0.186
Tl 1b 0.696 0.500 0.275
Tl 1b 0.274 0.500 0.987
Tl 1b 0.492 0.500 0.292
Tl 1b 0.795 0.500 0.700
Tl 1b 0.175 0.500 0.772
Tl 1b 0.777 0.500 0.465
Tl 1a 0.998 0.000 0.786
Sn 1a 0.483 0.000 0.090
Sn 1a 0.350 0.000 0.726
Sn 1a 0.084 0.000 0.983
Sn 1a 0.719 0.000 0.851
Sn 1a 0.955 0.000 0.572
Sn 1a 0.868 0.000 0.214
Sn 1a 0.595 0.000 0.478
Sn 1a 0.231 0.000 0.356
S 1a 0.730 0.000 0.157
S 1b 0.144 0.500 0.067
S 1a 0.412 0.000 0.963
S 1a 0.658 0.000 0.719
S 1a 0.591 0.000 0.986
S 1a 0.781 0.000 0.994
S 1a 0.464 0.000 0.422
S 1b 0.342 0.500 0.814
S 1b 0.376 0.500 0.647
S 1b 0.645 0.500 0.872
S 1a 0.158 0.000 0.896
S 1a 0.848 0.000 0.859
S 1a 0.401 0.000 0.160
S 1a 0.490 0.000 0.794
S 1b 0.567 0.500 0.128
S 1a 0.498 0.000 0.600
S 1a 0.217 0.000 0.655
S 1b 0.649 0.500 0.555
S 1a 0.917 0.000 0.441
S 1a 0.165 0.000 0.220
S 1a 0.096 0.000 0.493
S 1a 0.296 0.000 0.496
S 1b 0.997 0.500 0.909
S 1b 0.862 0.500 0.301
S 1b 0.889 0.500 0.132
S 1b 0.154 0.500 0.383
S 1a 0.637 0.000 0.373
S 1b 0.320 0.500 0.352
S 1a 0.840 0.000 0.599
S 1a 0.007 0.000 0.275
S 1b 0.028 0.500 0.633
S 1a 0.992 0.000 0.061
Gd has 8 S at 2.77–3.30 Å; Tl has 4 to 8 S at 2.99–3.80 Å; Sn has 4 to 6 S at 2.34–2.66 Å.

The relaxation of S28 on the coarser k-mesh, printed by the script:
step    energy/eV  volume/Å³  force/(eV/Å)  pressure/GPa  cycles
   1  -1253.85107   1309.359        0.1485         1.455      46
   2   -1253.9279   1333.617        0.1517         0.547      53
   3  -1253.97584   1335.407         0.052         0.031      34
   4  -1253.97724   1335.789        0.0936         0.017      31
   5  -1253.97834   1335.258        0.0483         0.038      29
   6  -1253.97793    1335.06        0.0394         0.044      30

VASP's OSZICAR for S28, on the final 6×2×2 k-mesh:
       N       E                     dE             d eps       ncg     rms          rms(c)
DAV:   1     0.903834842503E+04    0.90383E+04   -0.22128E+05 45615   0.661E+03
DAV:   2     0.278798461108E+04   -0.62504E+04   -0.52425E+04 40320   0.173E+03
DAV:   3     0.302244868600E+01   -0.27850E+04   -0.25152E+04 41175   0.577E+02
DAV:   4    -0.106437648691E+04   -0.10674E+04   -0.98882E+03 48435   0.382E+02
DAV:   5    -0.129489490363E+04   -0.23052E+03   -0.22642E+03 46935   0.266E+02
DAV:   6    -0.135025313450E+04   -0.55358E+02   -0.54797E+02 49920   0.123E+02    0.725E+02
DAV:   7    -0.124313285291E+04    0.10712E+03   -0.21928E+02 45135   0.989E+01    0.257E+02
DAV:   8    -0.125127905779E+04   -0.81462E+01   -0.49724E+01 49650   0.394E+01    0.203E+02
DAV:   9    -0.125080044992E+04    0.47861E+00   -0.29604E+01 49320   0.324E+01    0.144E+02
DAV:  10    -0.125347853465E+04   -0.26781E+01   -0.10159E+01 48870   0.180E+01    0.716E+01
DAV:  11    -0.125410363433E+04   -0.62510E+00   -0.31605E+00 49920   0.913E+00    0.588E+01
DAV:  12    -0.125388403501E+04    0.21960E+00   -0.17620E+00 49305   0.738E+00    0.358E+01
DAV:  13    -0.125394136519E+04   -0.57330E-01   -0.81985E-01 49920   0.359E+00    0.195E+01
DAV:  14    -0.125398365329E+04   -0.42288E-01   -0.46931E-01 49920   0.318E+00    0.108E+01
DAV:  15    -0.125401031924E+04   -0.26666E-01   -0.29549E-01 49920   0.215E+00    0.734E+00
DAV:  16    -0.125402936832E+04   -0.19049E-01   -0.20520E-01 49920   0.202E+00    0.273E+00
DAV:  17    -0.125404344796E+04   -0.14080E-01   -0.14198E-01 49920   0.151E+00    0.686E-01
DAV:  18    -0.125405325801E+04   -0.98100E-02   -0.98052E-02 49920   0.141E+00    0.263E-01
DAV:  19    -0.125406015564E+04   -0.68976E-02   -0.69334E-02 49920   0.106E+00    0.264E-01
DAV:  20    -0.125406505401E+04   -0.48984E-02   -0.48779E-02 49920   0.994E-01    0.210E-01
DAV:  21    -0.125406853105E+04   -0.34770E-02   -0.34604E-02 49920   0.744E-01    0.149E-01
DAV:  22    -0.125407101129E+04   -0.24802E-02   -0.24723E-02 49920   0.710E-01    0.108E-01
DAV:  23    -0.125407276290E+04   -0.17516E-02   -0.17494E-02 49920   0.523E-01    0.133E-01
DAV:  24    -0.125407400839E+04   -0.12455E-02   -0.12496E-02 49920   0.498E-01    0.147E-01
DAV:  25    -0.125407488746E+04   -0.87907E-03   -0.89060E-03 49920   0.373E-01    0.152E-01
DAV:  26    -0.125407552187E+04   -0.63441E-03   -0.64231E-03 49920   0.352E-01    0.101E-01
DAV:  27    -0.125407597998E+04   -0.45811E-03   -0.46315E-03 49740   0.274E-01    0.905E-02
DAV:  28    -0.125407631223E+04   -0.33225E-03   -0.33623E-03 48120   0.252E-01    0.423E-02
DAV:  29    -0.125407655175E+04   -0.23952E-03   -0.24201E-03 46770   0.199E-01    0.201E-02
DAV:  30    -0.125407672426E+04   -0.17251E-03   -0.17429E-03 43890   0.179E-01    0.170E-02
DAV:  31    -0.125407684836E+04   -0.12410E-03   -0.12586E-03 41730   0.141E-01    0.121E-02
DAV:  32    -0.125407693758E+04   -0.89218E-04   -0.91007E-04 38565   0.129E-01    0.109E-02
DAV:  33    -0.125407700064E+04   -0.63068E-04   -0.65316E-04 34890   0.103E-01    0.543E-03
DAV:  34    -0.125407704608E+04   -0.45435E-04   -0.46765E-04 31230   0.922E-02    0.622E-03
DAV:  35    -0.125407707987E+04   -0.33791E-04   -0.33824E-04 28500   0.727E-02    0.679E-03
DAV:  36    -0.125407710580E+04   -0.25930E-04   -0.24252E-04 26205   0.677E-02    0.144E-02
DAV:  37    -0.125407712361E+04   -0.17805E-04   -0.17550E-04 24765   0.537E-02    0.184E-02
DAV:  38    -0.125407713571E+04   -0.12106E-04   -0.12484E-04 23190   0.520E-02
   1 F= -.12540771E+04 E0= -.12540771E+04  d E =-.446615E-44  mag=    56.0000

S19, as DFT relaxed it:
Cmc21; a 3.803, b 31.711, c 11.177, α 90.0, β 90.0, γ 90.0
Gd 4a 0.000 0.576 0.935
Gd 4a 0.500 0.957 0.778
Tl 4a 0.000 0.720 0.799
Tl 4a 0.500 0.673 0.539
Sn 4a 0.500 0.682 0.084
Sn 4a 0.500 0.559 0.602
S 4a 0.500 0.590 0.400
S 4a 0.500 0.823 0.722
S 4a 0.500 0.643 0.900
S 4a 0.500 0.576 0.119
S 4a 0.000 0.976 0.310
S 4a 0.000 0.606 0.684
S 4a 0.000 0.508 0.546
S 4a 0.000 0.750 0.488
Gd has 8 S at 2.78–3.19 Å; Tl has 4 or 5 S at 3.00–3.29 Å; Sn has 4 or 6 S at 2.40–2.59 Å.

The relaxation of S19 on the coarser k-mesh, printed by the script:
step   energy/eV  volume/Å³  force/(eV/Å)  pressure/GPa  cycles
   1  -626.82774    660.454        0.1704         1.475      42
   2  -626.86303    673.733         0.172         0.591      34
   3  -626.89286    676.289        0.1503         -0.13      39
   4  -626.90757    673.729        0.0604        -0.041      36
   5  -626.91037    674.078        0.0356         0.058      21
   6  -627.07107    674.078        0.1178         0.005      42
   7  -627.03992    660.671        0.1121         0.909      33
   8  -626.91089    674.078        0.0221         0.062      31
   9  -626.87612    687.633        0.0358        -0.741      23
  10  -626.91127    674.176        0.0161         0.031      23
  11  -627.06939    674.176        0.1192        -0.063      41
  12   -627.0382    660.765        0.1114         0.851      32
  13  -627.08159    672.911        0.0988         0.119      33
  14  -627.07961    673.337        0.0934        -0.004      32
  15  -627.08168     673.89        0.0265        -0.017      27

VASP's OSZICAR for S19, on the final 6×2×2 k-mesh:
       N       E                     dE             d eps       ncg     rms          rms(c)
DAV:   1     0.423667639573E+04    0.42367E+04   -0.11474E+05 19866   0.657E+03
DAV:   2     0.109995130731E+04   -0.31367E+04   -0.27516E+04 20157   0.172E+03
DAV:   3    -0.201838003492E+03   -0.13018E+04   -0.11940E+04 20229   0.534E+02
DAV:   4    -0.595827628133E+03   -0.39399E+03   -0.37488E+03 21285   0.340E+02
DAV:   5    -0.664919157862E+03   -0.69092E+02   -0.68015E+02 21597   0.178E+02
DAV:   6    -0.678305606234E+03   -0.13386E+02   -0.13220E+02 21840   0.866E+01    0.345E+02
DAV:   7    -0.622616056450E+03    0.55690E+02   -0.84127E+01 19365   0.915E+01    0.139E+02
DAV:   8    -0.625972063696E+03   -0.33560E+01   -0.18985E+01 21777   0.311E+01    0.117E+02
DAV:   9    -0.626248863116E+03   -0.27680E+00   -0.99975E+00 21588   0.260E+01    0.719E+01
DAV:  10    -0.626872345903E+03   -0.62348E+00   -0.38381E+00 21390   0.144E+01    0.422E+01
DAV:  11    -0.627010026634E+03   -0.13768E+00   -0.11369E+00 21840   0.755E+00    0.199E+01
DAV:  12    -0.627013031437E+03   -0.30048E-02   -0.48771E-01 21840   0.482E+00    0.197E+01
DAV:  13    -0.627029759119E+03   -0.16728E-01   -0.27598E-01 21786   0.349E+00    0.559E+00
DAV:  14    -0.627043021149E+03   -0.13262E-01   -0.20328E-01 21840   0.248E+00    0.483E+00
DAV:  15    -0.627053819684E+03   -0.10799E-01   -0.12504E-01 21840   0.215E+00    0.295E+00
DAV:  16    -0.627061957908E+03   -0.81382E-02   -0.87754E-02 21840   0.163E+00    0.113E+00
DAV:  17    -0.627067618145E+03   -0.56602E-02   -0.58186E-02 21840   0.147E+00    0.394E-01
DAV:  18    -0.627071716219E+03   -0.40981E-02   -0.40798E-02 21840   0.112E+00    0.204E-01
DAV:  19    -0.627074526186E+03   -0.28100E-02   -0.28103E-02 21840   0.993E-01    0.116E-01
DAV:  20    -0.627076510440E+03   -0.19843E-02   -0.19911E-02 21840   0.763E-01    0.221E-01
DAV:  21    -0.627077935214E+03   -0.14248E-02   -0.14176E-02 21840   0.687E-01    0.546E-02
DAV:  22    -0.627078939249E+03   -0.10040E-02   -0.10023E-02 21840   0.552E-01    0.111E-01
DAV:  23    -0.627079643346E+03   -0.70410E-03   -0.70538E-03 21840   0.477E-01    0.165E-01
DAV:  24    -0.627080143741E+03   -0.50039E-03   -0.50629E-03 21840   0.379E-01    0.990E-02
DAV:  25    -0.627080500984E+03   -0.35724E-03   -0.35955E-03 21840   0.347E-01    0.107E-01
DAV:  26    -0.627080757018E+03   -0.25603E-03   -0.25585E-03 21840   0.265E-01    0.108E-01
DAV:  27    -0.627080941775E+03   -0.18476E-03   -0.18504E-03 21705   0.239E-01    0.842E-02
DAV:  28    -0.627081074363E+03   -0.13259E-03   -0.13246E-03 21093   0.196E-01    0.660E-02
DAV:  29    -0.627081166147E+03   -0.91784E-04   -0.95376E-04 20040   0.169E-01    0.490E-02
DAV:  30    -0.627081230141E+03   -0.63994E-04   -0.67036E-04 18105   0.141E-01    0.473E-02
DAV:  31    -0.627081274584E+03   -0.44443E-04   -0.48078E-04 17034   0.115E-01    0.399E-02
DAV:  32    -0.627081306844E+03   -0.32259E-04   -0.34072E-04 15360   0.993E-02    0.387E-02
DAV:  33    -0.627081328042E+03   -0.21198E-04   -0.24365E-04 14226   0.832E-02    0.317E-02
DAV:  34    -0.627081343687E+03   -0.15645E-04   -0.17271E-04 12768   0.729E-02    0.301E-02
DAV:  35    -0.627081355515E+03   -0.11828E-04   -0.12261E-04 11472   0.608E-02    0.290E-02
DAV:  36    -0.627081364191E+03   -0.86766E-05   -0.87835E-05 10725   0.535E-02    0.305E-02
DAV:  37    -0.627081369772E+03   -0.55809E-05   -0.61668E-05  9744   0.460E-02
   1 F= -.62708137E+03 E0= -.62708137E+03  d E =-.454067E-26  mag=    28.0000

S18, as DFT relaxed it:
Pm; a 11.205, b 3.805, c 15.906, α 90.0, β 90.7, γ 90.0
Gd 1b 0.553 0.500 0.853
Gd 1b 0.059 0.500 0.163
Gd 1b 0.722 0.500 0.088
Gd 1b 0.215 0.500 0.923
Tl 1b 0.691 0.500 0.556
Tl 1a 0.949 0.000 0.670
Tl 1b 0.567 0.500 0.331
Tl 1b 0.285 0.500 0.421
Sn 1a 0.401 0.000 0.642
Sn 1a 0.890 0.000 0.890
Sn 1a 0.958 0.000 0.406
Sn 1a 0.391 0.000 0.125
S 1a 0.090 0.000 0.827
S 1a 0.750 0.000 0.403
S 1a 0.586 0.000 0.720
S 1a 0.598 0.000 0.183
S 1a 0.371 0.000 0.858
S 1a 0.181 0.000 0.057
S 1a 0.103 0.000 0.298
S 1b 0.808 0.500 0.793
S 1b 0.947 0.500 0.992
S 1b 0.448 0.500 0.023
S 1b 0.020 0.500 0.497
S 1b 0.313 0.500 0.217
S 1a 0.479 0.000 0.504
S 1a 0.682 0.000 0.955
S 1b 0.266 0.500 0.660
S 1a 0.878 0.000 0.159
Gd has 8 S at 2.78–3.22 Å; Tl has 5 to 7 S at 2.95–3.49 Å; Sn has 4 or 6 S at 2.33–2.61 Å.

The relaxation of S18 on the coarser k-mesh, printed by the script:
step   energy/eV  volume/Å³  force/(eV/Å)  pressure/GPa  cycles
   1  -626.91451    664.798        0.2483         1.449      41
   2  -626.95289    678.171         0.234         0.489      30
   3  -626.99544    677.742        0.0491         0.065      36
   4  -626.99661    677.509        0.0365          0.07      28
   5  -627.09069    677.509        0.1554         0.066      41
   6  -627.05538    691.137        0.1681         -0.78      31
   7  -626.99688    677.509        0.0163         0.073      31
   8  -626.96316    691.137        0.0258        -0.759      22
   9  -626.99701    678.048        0.0118         0.034      22
  10   -627.0914    678.048        0.1568         0.026      39
  11  -627.05378    691.687        0.1727        -0.801      30
  12  -627.10484     677.56        0.0487         0.068      31
  13  -627.10562     678.05        0.0296         0.048      20

VASP's OSZICAR for S18, on the final 6×2×2 k-mesh:
       N       E                     dE             d eps       ncg     rms          rms(c)
DAV:   1     0.423321670465E+04    0.42332E+04   -0.11511E+05 22668   0.656E+03
DAV:   2     0.111241232583E+04   -0.31208E+04   -0.27322E+04 22788   0.171E+03
DAV:   3    -0.196825505607E+03   -0.13092E+04   -0.12018E+04 23082   0.535E+02
DAV:   4    -0.595292536666E+03   -0.39847E+03   -0.37863E+03 24363   0.340E+02
DAV:   5    -0.665088736923E+03   -0.69796E+02   -0.68691E+02 24753   0.179E+02
DAV:   6    -0.678300267530E+03   -0.13212E+02   -0.13046E+02 24960   0.870E+01    0.343E+02
DAV:   7    -0.622594208782E+03    0.55706E+02   -0.84358E+01 22053   0.915E+01    0.138E+02
DAV:   8    -0.625939933864E+03   -0.33457E+01   -0.18877E+01 24879   0.314E+01    0.116E+02
DAV:   9    -0.626192202166E+03   -0.25227E+00   -0.10409E+01 24663   0.264E+01    0.727E+01
DAV:  10    -0.626895434888E+03   -0.70323E+00   -0.39803E+00 24501   0.147E+01    0.424E+01
DAV:  11    -0.627046460636E+03   -0.15103E+00   -0.11239E+00 24960   0.762E+00    0.200E+01
DAV:  12    -0.627035676695E+03    0.10784E-01   -0.49265E-01 24951   0.499E+00    0.197E+01
DAV:  13    -0.627055863118E+03   -0.20186E-01   -0.27825E-01 24960   0.341E+00    0.555E+00
DAV:  14    -0.627068066090E+03   -0.12203E-01   -0.19283E-01 24960   0.258E+00    0.546E+00
DAV:  15    -0.627078700417E+03   -0.10634E-01   -0.12639E-01 24960   0.214E+00    0.240E+00
DAV:  16    -0.627087116319E+03   -0.84159E-02   -0.87240E-02 24960   0.171E+00    0.611E-01
DAV:  17    -0.627092662586E+03   -0.55463E-02   -0.56915E-02 24960   0.148E+00    0.291E-01
DAV:  18    -0.627096625404E+03   -0.39628E-02   -0.39581E-02 24960   0.113E+00    0.247E-01
DAV:  19    -0.627099321819E+03   -0.26964E-02   -0.27041E-02 24960   0.101E+00    0.152E-01
DAV:  20    -0.627101221318E+03   -0.18995E-02   -0.19041E-02 24960   0.780E-01    0.169E-01
DAV:  21    -0.627102539410E+03   -0.13181E-02   -0.13114E-02 24960   0.703E-01    0.718E-02
DAV:  22    -0.627103447490E+03   -0.90808E-03   -0.90867E-03 24960   0.546E-01    0.898E-02
DAV:  23    -0.627104085336E+03   -0.63785E-03   -0.64102E-03 24960   0.480E-01    0.795E-02
DAV:  24    -0.627104538124E+03   -0.45279E-03   -0.45517E-03 24960   0.386E-01    0.749E-02
DAV:  25    -0.627104856603E+03   -0.31848E-03   -0.31971E-03 24960   0.335E-01    0.755E-02
DAV:  26    -0.627105084026E+03   -0.22742E-03   -0.22663E-03 24915   0.274E-01    0.817E-02
DAV:  27    -0.627105243708E+03   -0.15968E-03   -0.16218E-03 24591   0.228E-01    0.663E-02
DAV:  28    -0.627105355985E+03   -0.11228E-03   -0.11385E-03 22971   0.196E-01    0.646E-02
DAV:  29    -0.627105434215E+03   -0.78230E-04   -0.81188E-04 22071   0.161E-01    0.560E-02
DAV:  30    -0.627105488870E+03   -0.54655E-04   -0.56736E-04 19722   0.136E-01    0.479E-02
DAV:  31    -0.627105527815E+03   -0.38946E-04   -0.40369E-04 18399   0.112E-01    0.421E-02
DAV:  32    -0.627105554129E+03   -0.26313E-04   -0.28317E-04 16401   0.963E-02    0.376E-02
DAV:  33    -0.627105571831E+03   -0.17702E-04   -0.20020E-04 15330   0.794E-02    0.306E-02
DAV:  34    -0.627105584765E+03   -0.12934E-04   -0.13896E-04 13593   0.711E-02    0.271E-02
DAV:  35    -0.627105593582E+03   -0.88169E-05   -0.98065E-05 12567   0.584E-02    0.236E-02
DAV:  36    -0.627105599392E+03   -0.58102E-05   -0.68921E-05 11676   0.531E-02
   1 F= -.62710560E+03 E0= -.62710560E+03  d E =-.222723E-32  mag=    28.0000

S11, as DFT relaxed it:
Pm; a 15.802, b 3.795, c 22.473, α 90.0, β 90.4, γ 90.0
Gd 1b 0.579 0.500 0.209
Gd 1b 0.896 0.500 0.457
Gd 1b 0.819 0.500 0.130
Gd 1b 0.656 0.500 0.377
Gd 1b 0.595 0.500 0.707
Gd 1b 0.890 0.500 0.962
Gd 1b 0.835 0.500 0.630
Gd 1b 0.657 0.500 0.878
Tl 1a 0.082 0.000 0.254
Tl 1b 0.416 0.500 0.477
Tl 1b 0.321 0.500 0.113
Tl 1b 0.192 0.500 0.392
Tl 1b 0.082 0.500 0.736
Tl 1b 0.411 0.500 0.969
Tl 1b 0.308 0.500 0.616
Tl 1b 0.175 0.500 0.893
Sn 1a 0.349 0.000 0.274
Sn 1a 0.617 0.000 0.042
Sn 1a 0.108 0.000 0.036
Sn 1a 0.857 0.000 0.291
Sn 1a 0.365 0.000 0.764
Sn 1a 0.631 0.000 0.543
Sn 1a 0.108 0.000 0.529
Sn 1a 0.863 0.000 0.795
S 1a 0.564 0.000 0.442
S 1b 0.093 0.500 0.104
S 1a 0.443 0.000 0.189
S 1a 0.917 0.000 0.190
S 1a 0.588 0.000 0.299
S 1a 0.791 0.000 0.395
S 1a 0.030 0.000 0.437
S 1b 0.523 0.500 0.081
S 1b 0.719 0.500 0.014
S 1b 0.754 0.500 0.263
S 1a 0.248 0.000 0.489
S 1b 0.954 0.500 0.330
S 1b 0.247 0.500 0.238
S 1a 0.684 0.000 0.147
S 1b 0.397 0.500 0.342
S 1a 0.886 0.000 0.052
S 1a 0.557 0.000 0.939
S 1b 0.098 0.500 0.596
S 1a 0.461 0.000 0.683
S 1a 0.929 0.000 0.694
S 1a 0.592 0.000 0.799
S 1a 0.789 0.000 0.897
S 1a 0.026 0.000 0.946
S 1b 0.540 0.500 0.583
S 1b 0.733 0.500 0.513
S 1b 0.762 0.500 0.765
S 1a 0.244 0.000 0.991
S 1b 0.953 0.500 0.839
S 1a 0.235 0.000 0.711
S 1a 0.702 0.000 0.647
S 1b 0.376 0.500 0.832
S 1a 0.901 0.000 0.550
Gd has 8 S at 2.77–3.29 Å; Tl has 5 to 7 S at 2.96–3.69 Å; Sn has 4 to 6 S at 2.36–2.62 Å.

The relaxation of S11 on the coarser k-mesh, printed by the script:
step    energy/eV  volume/Å³  force/(eV/Å)  pressure/GPa  cycles
   1  -1254.07149   1322.949        0.1596         1.431      46
   2  -1254.13903   1347.392        0.1599         0.611      31
   3  -1254.18379   1351.997        0.1452        -0.018      37
   4  -1254.18888   1347.004        0.1792        -0.033      31
   5  -1254.19861   1347.534        0.0455          0.04      28
   6  -1254.19909   1347.737        0.0468         0.047      26
   7  -1254.19954   1347.495        0.0323         0.049      23

VASP's OSZICAR for S11, on the final 6×2×1 k-mesh:
       N       E                     dE             d eps       ncg     rms          rms(c)
DAV:   1     0.905019680305E+04    0.90502E+04   -0.22127E+05 22785   0.659E+03
DAV:   2     0.275812820377E+04   -0.62921E+04   -0.52980E+04 20430   0.174E+03
DAV:   3     0.554996510947E+01   -0.27526E+04   -0.24841E+04 20565   0.576E+02
DAV:   4    -0.106342173769E+04   -0.10690E+04   -0.98662E+03 24165   0.382E+02
DAV:   5    -0.129497337585E+04   -0.23155E+03   -0.22748E+03 23415   0.267E+02
DAV:   6    -0.135071041159E+04   -0.55737E+02   -0.55171E+02 24960   0.123E+02    0.698E+02
DAV:   7    -0.124349804349E+04    0.10721E+03   -0.21794E+02 22515   0.984E+01    0.247E+02
DAV:   8    -0.125165907279E+04   -0.81610E+01   -0.49638E+01 24810   0.395E+01    0.196E+02
DAV:   9    -0.125085599843E+04    0.80307E+00   -0.30528E+01 24660   0.324E+01    0.150E+02
DAV:  10    -0.125376797874E+04   -0.29120E+01   -0.10333E+01 24405   0.186E+01    0.707E+01
DAV:  11    -0.125434760657E+04   -0.57963E+00   -0.31900E+00 24960   0.899E+00    0.558E+01
DAV:  12    -0.125414532564E+04    0.20228E+00   -0.17734E+00 24555   0.725E+00    0.363E+01
DAV:  13    -0.125419098809E+04   -0.45662E-01   -0.80003E-01 24960   0.363E+00    0.192E+01
DAV:  14    -0.125423060024E+04   -0.39612E-01   -0.48892E-01 24960   0.317E+00    0.112E+01
DAV:  15    -0.125425749991E+04   -0.26900E-01   -0.29166E-01 24960   0.216E+00    0.672E+00
DAV:  16    -0.125427543132E+04   -0.17931E-01   -0.20689E-01 24960   0.201E+00    0.238E+00
DAV:  17    -0.125428938521E+04   -0.13954E-01   -0.14219E-01 24960   0.151E+00    0.417E-01
DAV:  18    -0.125429923807E+04   -0.98529E-02   -0.98956E-02 24960   0.138E+00    0.296E-01
DAV:  19    -0.125430619611E+04   -0.69580E-02   -0.69865E-02 24960   0.105E+00    0.382E-01
DAV:  20    -0.125431115582E+04   -0.49597E-02   -0.49579E-02 24960   0.969E-01    0.430E-01
DAV:  21    -0.125431471840E+04   -0.35626E-02   -0.35471E-02 24960   0.739E-01    0.214E-01
DAV:  22    -0.125431726439E+04   -0.25460E-02   -0.25388E-02 24960   0.706E-01    0.936E-02
DAV:  23    -0.125431909836E+04   -0.18340E-02   -0.18321E-02 24960   0.521E-01    0.153E-01
DAV:  24    -0.125432041319E+04   -0.13148E-02   -0.13180E-02 24960   0.499E-01    0.162E-01
DAV:  25    -0.125432135317E+04   -0.93998E-03   -0.94792E-03 24960   0.375E-01    0.154E-01
DAV:  26    -0.125432203901E+04   -0.68585E-03   -0.68713E-03 24960   0.360E-01    0.151E-01
DAV:  27    -0.125432254378E+04   -0.50477E-03   -0.50097E-03 24930   0.269E-01    0.137E-01
DAV:  28    -0.125432290122E+04   -0.35743E-03   -0.36585E-03 24690   0.257E-01    0.129E-01
DAV:  29    -0.125432316628E+04   -0.26506E-03   -0.26670E-03 23595   0.195E-01    0.131E-01
DAV:  30    -0.125432335222E+04   -0.18594E-03   -0.19369E-03 22425   0.188E-01    0.137E-01
DAV:  31    -0.125432350272E+04   -0.15050E-03   -0.14278E-03 21345   0.148E-01    0.128E-01
DAV:  32    -0.125432361427E+04   -0.11155E-03   -0.10603E-03 19755   0.137E-01    0.127E-01
DAV:  33    -0.125432370026E+04   -0.85989E-04   -0.76761E-04 19170   0.109E-01    0.136E-01
DAV:  34    -0.125432375355E+04   -0.53294E-04   -0.55409E-04 16305   0.984E-02    0.133E-01
DAV:  35    -0.125432380031E+04   -0.46758E-04   -0.40620E-04 15015   0.779E-02    0.142E-01
DAV:  36    -0.125432382127E+04   -0.20963E-04   -0.29086E-04 13275   0.798E-02    0.135E-01
DAV:  37    -0.125432382640E+04   -0.51301E-05   -0.21017E-04 12555   0.632E-02    0.129E-01
DAV:  38    -0.125432382623E+04    0.17656E-06   -0.15155E-04 12390   0.651E-02
   1 F= -.12543238E+04 E0= -.12543238E+04  d E =-.730802E-21  mag=    56.0000

Gd2S3, as DFT relaxed it:
Pnma; a 10.712, b 3.910, c 10.494, α 90.0, β 90.0, γ 90.0
Gd 4c 0.990 0.750 0.186
Gd 4c 0.308 0.750 0.995
S 4c 0.772 0.250 0.698
S 4c 0.546 0.750 0.873
S 4c 0.620 0.250 0.444
Gd has 7 or 8 S at 2.76–3.33 Å.

The relaxation of Gd2S3 on the coarser k-mesh, printed by the script:
step   energy/eV  volume/Å³  force/(eV/Å)  pressure/GPa  cycles
   1  -463.99294     445.81        0.0398        -1.003      27
   2  -464.00967    436.949        0.0333         0.544      20
   3  -464.01502    439.686         0.009        -0.007      16
   4  -464.01475    439.407        0.0052         0.113      15
   5  -464.01497    439.573        0.0017         0.101      20

VASP's OSZICAR for Gd2S3, on the final 6×2×2 k-mesh:
       N       E                     dE             d eps       ncg     rms          rms(c)
DAV:   1     0.265254450201E+04    0.26525E+04   -0.93630E+04 12284   0.202E+03
DAV:   2     0.401418332135E+03   -0.22511E+04   -0.19667E+04 11840   0.456E+02
DAV:   3    -0.335788746706E+03   -0.73721E+03   -0.62098E+03 11668   0.250E+02
DAV:   4    -0.479224756050E+03   -0.14344E+03   -0.13539E+03 16964   0.122E+02
DAV:   5    -0.488916082194E+03   -0.96913E+01   -0.95001E+01 18624   0.421E+01
DAV:   6    -0.489442025478E+03   -0.52594E+00   -0.52376E+00 21152   0.965E+00    0.177E+02
DAV:   7    -0.455395479491E+03    0.34047E+02   -0.86176E+01 16088   0.561E+01    0.122E+02
DAV:   8    -0.462365108069E+03   -0.69696E+01   -0.11223E+01 17816   0.202E+01    0.165E+02
DAV:   9    -0.460488200072E+03    0.18769E+01   -0.17700E+00 16936   0.508E+00    0.241E+02
DAV:  10    -0.463745707282E+03   -0.32575E+01   -0.61644E+00 15616   0.153E+01    0.987E+01
DAV:  11    -0.463965263827E+03   -0.21956E+00   -0.16654E+00 16768   0.359E+00    0.123E+02
DAV:  12    -0.463991953815E+03   -0.26690E-01   -0.11302E-01 22270   0.805E-01    0.127E+02
DAV:  13    -0.464163295884E+03   -0.17134E+00   -0.32711E-01 16176   0.256E+00    0.111E+02
DAV:  14    -0.464184684171E+03   -0.21388E-01   -0.66112E-02 16944   0.831E-01    0.121E+02
DAV:  15    -0.464021445284E+03    0.16324E+00   -0.41978E-01 17192   0.522E+00    0.512E+01
DAV:  16    -0.463996946254E+03    0.24499E-01   -0.25047E-01 17968   0.319E+00    0.162E+01
DAV:  17    -0.464022207167E+03   -0.25261E-01   -0.92915E-02 18592   0.196E+00    0.370E+01
DAV:  18    -0.464031045603E+03   -0.88384E-02   -0.46935E-02 17088   0.140E+00    0.291E+01
DAV:  19    -0.464027573148E+03    0.34725E-02   -0.26287E-02 17336   0.123E+00    0.919E+00
DAV:  20    -0.464028183262E+03   -0.61011E-03   -0.60671E-03 18576   0.353E-01    0.536E+00
DAV:  21    -0.464028521549E+03   -0.33829E-03   -0.19201E-03 17160   0.300E-01    0.115E+00
DAV:  22    -0.464028717552E+03   -0.19600E-03   -0.71411E-04 17600   0.976E-02    0.132E+00
DAV:  23    -0.464028760532E+03   -0.42980E-04   -0.99593E-05 17056   0.385E-02    0.172E+00
DAV:  24    -0.464028714724E+03    0.45808E-04   -0.53851E-05 14512   0.642E-02    0.104E+00
DAV:  25    -0.464028700741E+03    0.13983E-04   -0.99988E-05 15696   0.425E-02    0.286E-01
DAV:  26    -0.464028703542E+03   -0.28012E-05   -0.91422E-06  8876   0.140E-02
   1 F= -.46402870E+03 E0= -.46402870E+03  d E =-.206768E-22  mag=    56.0000

Sn2S3, as DFT relaxed it:
Pnma; a 8.964, b 3.767, c 14.102, α 90.0, β 90.0, γ 90.0
Sn 4c 0.337 0.750 0.552
Sn 4c 0.980 0.750 0.332
S 4c 0.480 0.750 0.394
S 4c 0.837 0.750 0.504
S 4c 0.215 0.750 0.712
Sn has 3 or 6 S at 2.51–2.75 Å.

The relaxation of Sn2S3 on the coarser k-mesh, printed by the script:
step   energy/eV  volume/Å³  force/(eV/Å)  pressure/GPa  cycles
   1   -298.8086     496.47        0.0714         -0.74      10
   2  -298.85538    486.592        0.0703        -0.324      11
   3  -298.88148    472.361        0.0507         0.227      13
   4  -298.88584    474.648        0.0211         0.071      12
   5   -298.8866    476.193        0.0128         -0.01      12

VASP's OSZICAR for Sn2S3, on the final 6×3×2 k-mesh:
       N       E                     dE             d eps       ncg     rms          rms(c)
DAV:   1    -0.298811092789E+03   -0.29881E+03   -0.51003E+00  6256   0.203E+01    0.303E+00
DAV:   2    -0.298862432436E+03   -0.51340E-01   -0.40639E-01  6320   0.859E+00    0.253E+00
DAV:   3    -0.298894548406E+03   -0.32116E-01   -0.17041E-01  6712   0.272E+00    0.215E-01
DAV:   4    -0.298894591577E+03   -0.43171E-04   -0.11486E-02  6512   0.150E+00    0.191E-01
DAV:   5    -0.298894317418E+03    0.27416E-03   -0.26698E-03  7056   0.448E-01    0.877E-02
DAV:   6    -0.298894103587E+03    0.21383E-03   -0.27234E-04  5816   0.148E-01    0.421E-02
DAV:   7    -0.298893874841E+03    0.22875E-03   -0.93683E-05  4400   0.690E-02    0.616E-03
DAV:   8    -0.298893890033E+03   -0.15192E-04   -0.84549E-06  3160   0.569E-02    0.466E-03
DAV:   9    -0.298893862559E+03    0.27474E-04   -0.60125E-06  2944   0.437E-02    0.135E-03
DAV:  10    -0.298893859379E+03    0.31803E-05   -0.51070E-06  2920   0.478E-02
   1 F= -.29889386E+03 E0= -.29889386E+03  d E =-.123350E-21

Tl2Sn2S5, as DFT relaxed it:
C2/c; a 11.119, b 7.668, c 11.563, α 90.0, β 108.4, γ 90.0
Tl 8f 0.220 0.674 0.817
Sn 8f 0.907 0.158 0.559
S 4e 0.000 0.674 0.250
S 8f 0.013 0.861 0.615
S 8f 0.804 0.451 0.460
Tl has 7 S at 3.07–3.63 Å; Sn has 5 S at 2.43–2.62 Å.

The relaxation of Tl2Sn2S5 on the coarser k-mesh, printed by the script:
step   energy/eV  volume/Å³  force/(eV/Å)  pressure/GPa  cycles
   1  -395.10607    481.842        0.0704         -0.72      13
   2  -395.14439    472.257        0.0746        -0.142      12
   3  -395.15753    467.368        0.0185         0.053      12
   4  -395.15833    467.756         0.005         0.073      12

VASP's OSZICAR for Tl2Sn2S5, on the final 4×4×2 k-mesh:
       N       E                     dE             d eps       ncg     rms          rms(c)
DAV:   1    -0.395128601135E+03   -0.39513E+03   -0.48315E+00  5720   0.217E+01    0.287E+00
DAV:   2    -0.395142189371E+03   -0.13588E-01   -0.50038E-01  6080   0.936E+00    0.241E+00
DAV:   3    -0.395156451529E+03   -0.14262E-01   -0.11320E-01  6240   0.295E+00    0.808E-01
DAV:   4    -0.395157898899E+03   -0.14474E-02   -0.15642E-02  6272   0.145E+00    0.263E-01
DAV:   5    -0.395157821530E+03    0.77368E-04   -0.32286E-03  6272   0.501E-01    0.961E-02
DAV:   6    -0.395157717526E+03    0.10400E-03   -0.53149E-04  6272   0.261E-01    0.420E-02
DAV:   7    -0.395157675561E+03    0.41964E-04   -0.16531E-04  5208   0.103E-01    0.123E-02
DAV:   8    -0.395157655072E+03    0.20489E-04   -0.27057E-05  3056   0.661E-02    0.532E-03
DAV:   9    -0.395157665851E+03   -0.10779E-04   -0.11727E-05  2888   0.428E-02    0.369E-03
DAV:  10    -0.395157659596E+03    0.62550E-05   -0.39586E-06  2576   0.487E-02    0.146E-03
DAV:  11    -0.395157660120E+03   -0.52372E-06   -0.28083E-06  2576   0.311E-02
   1 F= -.39515766E+03 E0= -.39515766E+03  d E =-.742624-113

SnS2, as DFT relaxed it:
P-3m1; a 3.667, b 3.667, c 5.983, α 90.0, β 90.0, γ 120.0
Sn 1a 0.000 0.000 0.000
S 2d 0.333 0.667 0.244
Sn has 6 S at 2.57 Å.

The relaxation of SnS2 on the coarser k-mesh, printed by the script:
step  energy/eV  volume/Å³  force/(eV/Å)  pressure/GPa  cycles
   1  -41.49272     73.214        0.0056        -0.622      10
   2  -41.49982     71.754        0.0228        -0.232       9
   3  -41.50476     68.627        0.0323         0.439      10
   4  -41.50571      69.67        0.0013          0.03      10

VASP's OSZICAR for SnS2, on the final 7×7×4 k-mesh:
       N       E                     dE             d eps       ncg     rms          rms(c)
DAV:   1    -0.415295136075E+02   -0.41530E+02   -0.84045E-01  2224   0.809E+00    0.134E+00
DAV:   2    -0.415208319988E+02    0.86816E-02   -0.67412E-02  2912   0.444E+00    0.112E+00
DAV:   3    -0.415225608341E+02   -0.17288E-02   -0.76701E-03  2704   0.905E-01    0.592E-01
DAV:   4    -0.415225920040E+02   -0.31170E-04   -0.81831E-04  2480   0.429E-01    0.325E-02
DAV:   5    -0.415226124700E+02   -0.20466E-04   -0.40440E-05  2384   0.153E-01    0.154E-02
DAV:   6    -0.415226041001E+02    0.83699E-05   -0.48123E-06  3008   0.507E-02    0.400E-03
DAV:   7    -0.415226071537E+02   -0.30536E-05   -0.34351E-07  1888   0.180E-02    0.152E-03
DAV:   8    -0.415226060041E+02    0.11496E-05   -0.11176E-07  2016   0.411E-03    0.680E-04
DAV:   9    -0.415226066033E+02   -0.59923E-06   -0.20488E-08  1712   0.140E-03
   1 F= -.41522607E+02 E0= -.41522607E+02  d E =-.122331E-10

Tl4SnS4, as DFT relaxed it:
P21/c; a 8.312, b 8.226, c 15.344, α 90.0, β 103.6, γ 90.0
Tl 4e 0.898 0.706 0.861
Tl 4e 0.111 0.327 0.887
Tl 4e 0.301 0.900 0.866
Tl 4e 0.473 0.521 0.877
Sn 4e 0.708 0.382 0.379
S 4e 0.558 0.687 0.716
S 4e 0.802 0.145 0.467
S 4e 0.904 0.057 0.791
S 4e 0.322 0.118 0.033
Tl has 5 or 6 S at 2.98–3.57 Å; Sn has 4 S at 2.40–2.41 Å.

The relaxation of Tl4SnS4 on the coarser k-mesh, printed by the script:
step    energy/eV  volume/Å³  force/(eV/Å)  pressure/GPa  cycles
   1  -1082.09766   1066.299        0.0702        -0.879      11
   2  -1082.19997   1045.106        0.0768         -0.51      11
   3  -1082.25415   1013.251        0.0325         0.126      13
   4  -1082.26221   1019.467        0.0103         0.042      13

VASP's OSZICAR for Tl4SnS4, on the final 3×3×2 k-mesh:
       N       E                     dE             d eps       ncg     rms          rms(c)
DAV:   1    -0.108223003920E+04   -0.10822E+04   -0.67307E+00  5824   0.189E+01    0.314E+00
DAV:   2    -0.108225882451E+04   -0.28785E-01   -0.13384E+00  7576   0.834E+00    0.299E+00
DAV:   3    -0.108226905367E+04   -0.10229E-01   -0.14760E-01  7552   0.287E+00    0.211E+00
DAV:   4    -0.108227528117E+04   -0.62275E-02   -0.32554E-02  7616   0.154E+00    0.349E-01
DAV:   5    -0.108227545809E+04   -0.17692E-03   -0.50902E-03  7600   0.552E-01    0.759E-02
DAV:   6    -0.108227538291E+04    0.75179E-04   -0.10020E-03  7256   0.243E-01    0.374E-02
DAV:   7    -0.108227533152E+04    0.51391E-04   -0.22696E-04  5352   0.106E-01    0.227E-02
DAV:   8    -0.108227531275E+04    0.18771E-04   -0.32014E-05  3392   0.696E-02    0.140E-02
DAV:   9    -0.108227529742E+04    0.15328E-04   -0.15702E-05  3152   0.327E-02    0.483E-03
DAV:  10    -0.108227530565E+04   -0.82312E-05   -0.65531E-06  2832   0.455E-02
   1 F= -.10822753E+04 E0= -.10822753E+04  d E =-.770665E-16

Tl4Sn5S12, as DFT relaxed it:
P-1; a 7.399, b 9.580, c 17.046, α 105.0, β 90.0, γ 112.3
Tl 2i 0.310 0.770 0.705
Tl 2i 0.111 0.479 0.853
Tl 2i 0.414 0.137 0.612
Tl 2i 0.625 0.518 0.853
Sn 2i 0.674 0.570 0.586
Sn 2i 0.018 0.322 0.593
Sn 2i 0.886 0.034 0.728
Sn 2i 0.690 0.130 0.947
Sn 2i 0.186 0.121 0.941
S 2i 0.474 0.682 0.523
S 2i 0.011 0.706 0.550
S 2i 0.728 0.762 0.724
S 2i 0.332 0.439 0.671
S 2i 0.878 0.044 0.588
S 2i 0.812 0.435 0.672
S 2i 0.215 0.155 0.796
S 2i 0.336 0.910 0.907
S 2i 0.696 0.170 0.802
S 2i 0.958 0.673 0.009
S 2i 0.467 0.673 0.016
S 2i 0.171 0.084 0.088
Tl has 6 or 9 S at 3.02–3.74 Å; Sn has 4 or 6 S at 2.38–2.93 Å.

The relaxation of Tl4Sn5S12 on the coarser k-mesh, printed by the script:
step   energy/eV  volume/Å³  force/(eV/Å)  pressure/GPa  cycles
   1  -872.67954   1117.918         0.088        -0.857      15
   2  -872.78625   1095.698        0.0903        -0.361      13
   3   -872.8548   1080.834        0.0405        -0.111      14
   4  -872.86207   1073.282        0.0268         0.043      12

VASP's OSZICAR for Tl4Sn5S12, on the final 4×3×2 k-mesh:
       N       E                     dE             d eps       ncg     rms          rms(c)
DAV:   1    -0.872969453985E+03   -0.87297E+03   -0.89254E+00 12024   0.195E+01    0.411E+00
DAV:   2    -0.873035675050E+03   -0.66221E-01   -0.12136E+00 13640   0.111E+01    0.328E+00
DAV:   3    -0.873069088278E+03   -0.33413E-01   -0.25631E-01 13288   0.406E+00    0.132E+00
DAV:   4    -0.873073583904E+03   -0.44956E-02   -0.47246E-02 14064   0.180E+00    0.453E-01
DAV:   5    -0.873072949333E+03    0.63457E-03   -0.78729E-03 14064   0.597E-01    0.259E-01
DAV:   6    -0.873072755981E+03    0.19335E-03   -0.20256E-03 13192   0.338E-01    0.709E-02
DAV:   7    -0.873073040351E+03   -0.28437E-03   -0.35822E-04 12088   0.177E-01    0.500E-02
DAV:   8    -0.873072893366E+03    0.14698E-03   -0.65678E-05  6936   0.744E-02    0.237E-02
DAV:   9    -0.873072980609E+03   -0.87243E-04   -0.15869E-05  5848   0.643E-02    0.193E-02
DAV:  10    -0.873072929399E+03    0.51210E-04   -0.88506E-06  5592   0.469E-02    0.234E-03
DAV:  11    -0.873072922714E+03    0.66850E-05   -0.78489E-06  5304   0.420E-02
   1 F= -.87307292E+03 E0= -.87307292E+03  d E =-.414309E-85

Further known sources of error: an incomplete relaxation.
